# The study of self-trapping for S1: RbMgAuBr4

Its other runs
| Program | Run | Functional | Cutoff or basis | Atoms | k-mesh | Energy (eV) | Levels round the gap (eV) |
| --- | --- | --- | --- | --- | --- | --- | --- |
| VASP | supercell | pbesol | 300 eV | 56 | one point | −175.90723 | 0.191 0.280 3.432 3.779 |
| VASP | supercell | r2scan+rvv10 | 330 eV | 56 | one point | −1036.04637 | −0.013 0.081 3.585 3.929 |
| VASP | supercell distorted for a carrier | pbesol | 300 eV | 56 | one point | −175.82771 | 0.292 0.402 3.490 3.781 |
| VASP | supercell distorted for a carrier | pbesol | 300 eV | 56 | one point | −175.05136 | 0.191 1.526 3.448 3.732 |
| VASP | supercell distorted for a carrier | pbesol | 300 eV | 56 | one point | −175.81933 | 0.297 0.414 3.477 3.783 |
| VASP | supercell distorted for a carrier | pbesol | 300 eV | 56 | one point | −175.44107 | 0.200 1.116 3.459 3.754 |
| VASP | supercell distorted for a carrier | pbesol | 300 eV | 56 | one point | −174.94997 | 0.197 1.631 3.455 3.708 |
| VASP | supercell distorted for a carrier | pbesol | 300 eV | 56 | one point | −174.66490 | 0.245 0.916 3.375 3.705 |
| VASP | supercell distorted for a carrier | r2scan+rvv10 | 330 eV | 56 | one point | −1035.06101 | −0.000 1.437 3.600 3.846 |
| VASP | supercell distorted for a carrier | r2scan+rvv10 | 330 eV | 56 | one point | −1035.51808 | −0.002 0.952 3.614 3.916 |
| VASP | supercell | pbesol | 300 eV | 56 | one point | −175.90603 | 0.187 0.278 3.440 3.772 |
| VASP | supercell | pbesol | 300 eV | 56 | one point | −175.90690 | 0.190 0.277 3.437 3.777 |
| VASP | supercell distorted for a carrier | pbesol | 300 eV | 56 | one point | −175.39933 | 0.664 0.776 3.474 3.725 |
| VASP | supercell distorted for a carrier | pbesol | 300 eV | 56 | one point | −175.67798 | 0.486 0.645 3.470 3.755 |
| VASP | supercell distorted for a carrier | r2scan+rvv10 | 330 eV | 56 | one point | −1035.80652 | 0.263 0.457 3.623 3.925 |
